# Phonons of AgB3O5 in DFT: MnAg2B12O21

Calculated with VASP (r²SCAN+rVV10) and phonopy.

## The displacements

| Run | Atom | Displacement (Å) | Energy above the undisplaced cell (meV) | Restoring force over displacement (eV/Å²) | Electronic steps |
| --- | --- | --- | --- | --- | --- |
| 1 | B 1 | 0.0000 0.0169 0.0108 | 7.87 | 38.423 | 10 |
| 2 | B 1 | 0.0000 −0.0169 0.0108 | 9.90 | 50.660 | 10 |
| 3 | B 1 | 0.0175 0.0000 0.0097 | 10.99 | 56.175 | 10 |
| 4 | B 9 | 0.0000 0.0169 0.0108 | 5.71 | 29.406 | 10 |
| 5 | B 9 | 0.0000 −0.0169 0.0108 | 6.05 | 29.023 | 9 |
| 6 | B 9 | 0.0175 0.0000 0.0097 | 6.15 | 31.336 | 10 |
| 7 | B 17 | 0.0000 0.0169 0.0108 | 7.10 | 35.209 | 10 |
| 8 | B 17 | 0.0000 −0.0169 0.0108 | 11.59 | 56.996 | 10 |
| 9 | B 17 | 0.0175 0.0000 0.0097 | 8.75 | 45.453 | 9 |
| 10 | O 25 | 0.0000 0.0169 0.0108 | 7.58 | 35.969 | 10 |
| 11 | O 25 | 0.0000 −0.0169 0.0108 | 6.75 | 33.235 | 10 |
| 12 | O 25 | 0.0175 0.0000 0.0097 | 6.14 | 29.924 | 10 |
| 13 | O 33 | 0.0000 0.0169 0.0108 | 4.09 | 21.626 | 10 |
| 14 | O 33 | 0.0000 −0.0169 0.0108 | 5.37 | 26.562 | 10 |
| 15 | O 33 | 0.0175 0.0000 0.0097 | 9.79 | 47.046 | 10 |
| 16 | O 41 | 0.0000 0.0169 0.0108 | 4.29 | 22.225 | 10 |
| 17 | O 41 | 0.0000 −0.0169 0.0108 | 8.32 | 39.911 | 10 |
| 18 | O 41 | 0.0175 0.0000 0.0097 | 9.32 | 44.031 | 10 |
| 19 | O 49 | 0.0000 0.0169 0.0108 | 5.93 | 29.170 | 10 |
| 20 | O 49 | 0.0000 −0.0169 0.0108 | 8.14 | 42.701 | 10 |
| 21 | O 49 | 0.0175 0.0000 0.0097 | 4.72 | 23.753 | 10 |
| 22 | O 57 | 0.0000 0.0169 0.0108 | 1.08 | 9.586 | 10 |
| 23 | O 57 | 0.0000 −0.0169 0.0108 | 9.74 | 48.904 | 10 |
| 24 | O 57 | 0.0175 0.0000 0.0097 | 6.42 | 33.917 | 10 |
| 25 | Ag 65 | 0.0000 0.0169 0.0108 | 1.20 | 6.781 | 10 |
| 26 | Ag 65 | 0.0000 −0.0169 0.0108 | 1.08 | 5.279 | 9 |
| 27 | Ag 65 | 0.0175 0.0000 0.0097 | 0.70 | 3.992 | 9 |
| 28 | B 1 | 0.0000 −0.0169 −0.0108 | 7.69 | 39.659 | 10 |
| 29 | B 1 | 0.0000 0.0169 −0.0108 | 10.47 | 51.555 | 10 |
| 30 | B 1 | −0.0175 0.0000 −0.0097 | 10.78 | 53.003 | 10 |
| 31 | B 9 | 0.0000 −0.0169 −0.0108 | 6.11 | 30.013 | 10 |
| 32 | B 9 | 0.0000 0.0169 −0.0108 | 5.75 | 30.265 | 10 |
| 33 | B 9 | −0.0175 0.0000 −0.0097 | 6.06 | 30.009 | 10 |
| 34 | B 17 | 0.0000 −0.0169 −0.0108 | 7.15 | 36.314 | 10 |
| 35 | B 17 | 0.0000 0.0169 −0.0108 | 11.51 | 58.857 | 9 |
| 36 | B 17 | −0.0175 0.0000 −0.0097 | 8.74 | 42.305 | 10 |
| 37 | O 25 | 0.0000 −0.0169 −0.0108 | 6.65 | 35.480 | 10 |
| 38 | O 25 | 0.0000 0.0169 −0.0108 | 6.91 | 35.380 | 10 |
| 39 | O 25 | −0.0175 0.0000 −0.0097 | 6.15 | 31.829 | 9 |
| 40 | O 33 | 0.0000 −0.0169 −0.0108 | 4.47 | 21.431 | 9 |
| 41 | O 33 | 0.0000 0.0169 −0.0108 | 4.88 | 24.985 | 10 |
| 42 | O 33 | −0.0175 0.0000 −0.0097 | 9.56 | 50.084 | 9 |
| 43 | O 41 | 0.0000 −0.0169 −0.0108 | 4.54 | 22.241 | 10 |
| 44 | O 41 | 0.0000 0.0169 −0.0108 | 7.03 | 37.203 | 10 |
| 45 | O 41 | −0.0175 0.0000 −0.0097 | 8.69 | 46.351 | 10 |
| 46 | O 49 | 0.0000 −0.0169 −0.0108 | 5.43 | 27.925 | 10 |
| 47 | O 49 | 0.0000 0.0169 −0.0108 | 8.90 | 42.831 | 9 |
| 48 | O 49 | −0.0175 0.0000 −0.0097 | 4.70 | 23.636 | 10 |
| 49 | O 57 | 0.0000 −0.0169 −0.0108 | 2.66 | 9.406 | 10 |
| 50 | O 57 | 0.0000 0.0169 −0.0108 | 9.11 | 45.690 | 10 |
| 51 | O 57 | −0.0175 0.0000 −0.0097 | 7.38 | 35.383 | 10 |
| 52 | Ag 65 | 0.0000 −0.0169 −0.0108 | 1.48 | 6.908 | 9 |
| 53 | Ag 65 | 0.0000 0.0169 −0.0108 | 1.06 | 5.720 | 9 |
| 54 | Ag 65 | −0.0175 0.0000 −0.0097 | 0.85 | 4.052 | 9 |

## The run that the report quotes

```
DAV:   3    -0.715157261498E+03   -0.55307E-03   -0.23115E-01   888   0.181E+00    0.758E-01
DAV:   4    -0.715154012763E+03    0.32487E-02   -0.32760E-02   896   0.911E-01    0.315E-01
DAV:   5    -0.715154373986E+03   -0.36122E-03   -0.34588E-03   856   0.283E-01    0.640E-02
DAV:   6    -0.715154447184E+03   -0.73199E-04   -0.37508E-04  1048   0.120E-01    0.435E-02
DAV:   7    -0.715154503287E+03   -0.56103E-04   -0.84573E-05   912   0.373E-02    0.212E-02
DAV:   8    -0.715154494357E+03    0.89303E-05   -0.26205E-05   856   0.375E-02    0.567E-03
DAV:   9    -0.715154496410E+03   -0.20535E-05   -0.51348E-06   488   0.101E-02
   1 F= -.71515450E+03 E0= -.71515450E+03  d E =-.421298E-59
```

```
  FREE ENERGIE OF THE ION-ELECTRON SYSTEM (eV)
  ---------------------------------------------------
  free  energy   TOTEN  =      -715.15449641 eV

  energy  without entropy=     -715.15449641  energy(sigma->0) =     -715.15449641
 POSITION                                       TOTAL-FORCE (eV/Angst)
 -----------------------------------------------------------------------------------
      4.42474      5.09028      8.26269        -0.043663     -0.025844     -0.039001
      4.42474     -2.82291      8.26269         0.006521     -0.022684     -0.005470
      4.68521      2.82291      5.73583        -0.019024      0.018412      0.014181
      4.68521      2.82291     10.78954        -0.002182      0.018587     -0.001192
      8.97972     -1.13368     13.31640        -0.006619      0.015036     -0.006227
      8.97972     -1.13368      8.26269         0.006725      0.004496      0.005929
      0.13024      1.13368      5.73583        -0.002200     -0.006715     -0.000112
      0.13024     -6.77951      5.73583        -0.013548      0.009900      0.000307
      2.89596      3.38886      7.36742        -0.002576      0.117154     -0.052779
      2.89596     -4.52434      7.36742        -0.000382      0.012478     -0.000848
      6.21399      4.52434      9.89427        -0.006039     -0.007855     -0.007910
      6.21399     -3.38886      9.89427        -0.005397     -0.023696      0.008278
      7.45094      0.56774      7.36742         0.002511     -0.013942     -0.000723
      7.45094      0.56774     12.42113         0.003312     -0.005621     -0.006879
      1.65901     -0.56774      4.84056        -0.006432      0.008470     -0.005943
      1.65901     -0.56774      9.89427        -0.082414      0.078275     -0.074323
      2.94722      5.72581      6.43970         0.009875     -0.988866      0.623053
      2.94722     -2.20424      6.45046         0.013608      0.003165     -0.019657
      6.16273      2.20424      8.97732        -0.015617      0.002394     -0.013717
      6.16273     -5.70896      8.97732        -0.019445     -0.002156     -0.006627
      7.50220     -1.75236     11.50417         0.016263     -0.006004     -0.012218
      7.50220     -1.75236      6.45046         0.019445     -0.008654     -0.008134
      1.60775      1.75236      8.97732        -0.021115      0.030697     -0.025897
      1.60775      1.75236      3.92361        -0.021001      0.006867     -0.001960
      3.82190      3.89094      8.37337         0.023406     -0.014295     -0.004617
      3.82190     -4.02225      8.37337         0.008194     -0.006130     -0.024267
      5.28805      4.02225      5.84652         0.005350      0.014188     -0.031020
      5.28805     -3.89094      5.84652        -0.007329      0.007671     -0.019511
      8.37688      0.06566      8.37337         0.004203      0.014108     -0.024787
      8.37688      0.06566     13.42708         0.010442      0.006443     -0.018796
      0.73308     -0.06566      0.79281         0.028345     -0.038469     -0.024412
      0.73308     -0.06566      5.84652        -0.004869     -0.013110     -0.020290
      5.50786      5.46565      8.99689        -0.013359      0.014019      0.008208
      5.50786     -2.44754      8.99689        -0.025384      0.020890      0.004834
      3.60209      2.44754      6.47003         0.035095     -0.032788      0.001157
      3.60209     -5.46565      6.47003         0.019399     -0.016407      0.005584
      0.95288     -1.50905      3.94318        -0.021708     -0.005391      0.004667
      0.95288     -1.50905      8.99689         0.012615     -0.002664      0.024123
      8.15707      1.50905      6.47003         0.025625      0.004406     -0.001264
      8.15707      1.50905     11.52374         0.016753      0.005753      0.004720
      3.92097      6.04910      7.38695        -0.042229      0.124871     -0.098062
      3.92097     -1.86409      7.38695        -0.017800      0.019711     -0.008277
      5.18898      1.86409      9.91380         0.015421     -0.024335     -0.012753
      5.18898      1.86409      4.86009         0.021723     -0.020733     -0.022354
      8.47595     -2.09251     12.44065        -0.013792     -0.013968     -0.010809
      8.47595     -2.09251      7.38695        -0.021957     -0.011675     -0.016436
      0.63401     -5.82068      4.86009         0.016684      0.005913     -0.008912
      0.63401      2.09251      4.86009         0.016239      0.009376     -0.019638
      2.34014      4.49831      6.53280         0.115857      0.372893     -0.079209
      2.34014     -3.41488      6.53280        -0.003749     -0.016720      0.011963
      6.76982      3.41488      9.05966         0.005523      0.013325      0.010184
      6.76982     -4.49831      9.05966         0.005830      0.018829      0.007526
      6.89511     -0.54171     11.58651        -0.006763      0.016520      0.008763
      6.89511     -0.54171      6.53280        -0.005557      0.019756      0.009598
      2.21484      0.54171      9.05966         0.013337     -0.045964      0.027992
      2.21484      0.54171      4.00595         0.007307     -0.017388      0.006935
      2.76310     -1.26943     10.53296        -0.091296      0.414604     -0.348058
      2.76310     -1.26943      5.47925         0.005127      0.026102      0.037841
      6.34685      1.26943      8.00610        -0.004081     -0.029279      0.033626
      6.34685     -6.64376      8.00610        -0.002727     -0.028925      0.031038
      7.31808     -2.68716     10.53296         0.004553     -0.023958      0.033168
      7.31808      5.22603     10.53296         0.003178     -0.025841      0.032670
      1.79187      2.68716      8.00610        -0.012632      0.001398      0.053226
      1.79187      2.68716      2.95239        -0.001947      0.027343      0.028095
      5.05889     -0.43438      5.00991         0.001664      0.004289      0.002413
      5.05889     -0.43438     10.06362         0.034070      0.016044     -0.003906
      4.05106      0.43438      7.53676         0.000347      0.001194     -0.001854
      4.05106     -7.47881      7.53676         0.007034     -0.001096      0.015087
      0.50392     -3.52222      5.00991         0.003289     -0.003334      0.000947
      0.50392      4.39097      5.00991         0.015157     -0.013126      0.023287
      8.60604      3.52222      7.53676        -0.001204      0.005485      0.006318
      8.60604      3.52222     12.59047         0.006012      0.006569      0.003132
 -----------------------------------------------------------------------------------
    total drift:                                0.000741      0.000443      0.003953
```

## Frequencies at the wave vectors that the supercell holds, in THz

(0.500, 0.500, 0.500): 1.49 1.49 1.72 1.72 2.36 2.36 2.44 2.44 2.62 2.62 2.98 2.98 3.73 3.73 3.88 3.88 4.12 4.12 5.12 5.12 5.24 5.24 5.61 5.61 5.73 5.73 6.06 6.06 6.64 6.64 8.39 8.39 9.55 9.55 9.89 9.89 11.35 11.35 11.97 11.97 12.65 12.65 12.93 12.93 14.23 14.23 14.68 14.68 15.48 15.48 15.70 15.70 18.21 18.21 18.22 18.22 19.00 19.00 19.21 19.21 19.78 19.78 20.08 20.08 20.84 20.84 21.00 21.00 22.89 22.89 23.31 23.31 24.51 24.51 25.98 25.98 26.62 26.62 27.11 27.11 28.20 28.20 28.93 28.93 30.06 30.06 31.41 31.41 32.82 32.82 33.18 33.18 37.69 37.69 37.86 37.86 39.70 39.70 39.84 39.84 40.83 40.83 41.43 41.43 43.20 43.20 44.34 44.34

Further known sources of error: the phonons' missing dipole–dipole term.
